# Excerpts of the DFT runs: Rb2Sr2AsN

Calculated with VASP (r²SCAN+rVV10).

The nominal charges in Rb2Sr2AsN are Rb +1, Sr +2, As -3 and N -3.

VASP, the last line of OSZICAR for every state that had DFT:
polymorph S1, state S1, 12 atoms: 1 F= -.19633804E+03 E0= -.19633804E+03  d E =-.348721E-07
    E0 / atoms = -196.33804 / 12 = -16.36150 eV
polymorph F1, state F1-1, 48 atoms: 1 F= -.78516785E+03 E0= -.78513746E+03  d E =-.607811E-01
    E0 / atoms = -785.13746 / 48 = -16.35703 eV
polymorph S2, state S2, 48 atoms: 1 F= -.78501545E+03 E0= -.78501545E+03  d E =-.151227E-07
    E0 / atoms = -785.01545 / 48 = -16.35449 eV
polymorph S4, state S4, 36 atoms: 1 F= -.58866500E+03 E0= -.58866500E+03  d E =-.775946E-07
    E0 / atoms = -588.66500 / 36 = -16.35181 eV
polymorph S5, state S5, 36 atoms: 1 F= -.58865575E+03 E0= -.58865575E+03  d E =-.626612E-08
    E0 / atoms = -588.65575 / 36 = -16.35155 eV
polymorph S6, state S6, 36 atoms: 1 F= -.58865449E+03 E0= -.58865449E+03  d E =-.113079E-07
    E0 / atoms = -588.65449 / 36 = -16.35151 eV
polymorph F2, state F2-1, 48 atoms: 1 F= -.78483252E+03 E0= -.78481179E+03  d E =-.414582E-01
    E0 / atoms = -784.81179 / 48 = -16.35025 eV
polymorph S8, state S8, 48 atoms: 1 F= -.78482541E+03 E0= -.78480297E+03  d E =-.448757E-01
    E0 / atoms = -784.80297 / 48 = -16.35006 eV
polymorph S27, state S27, 24 atoms: 1 F= -.39235173E+03 E0= -.39235173E+03  d E =-.148373E-28
    E0 / atoms = -392.35173 / 24 = -16.34799 eV
polymorph S33, state S33, 48 atoms: 1 F= -.78464147E+03 E0= -.78460269E+03  d E =-.775565E-01
    E0 / atoms = -784.60269 / 48 = -16.34589 eV
polymorph F2, state F2-7, 48 atoms: 1 F= -.78457015E+03 E0= -.78454871E+03  d E =-.428858E-01
    E0 / atoms = -784.54871 / 48 = -16.34476 eV
polymorph F3, state F3-1, 48 atoms: 1 F= -.78446389E+03 E0= -.78437880E+03  d E =-.170168E+00
    E0 / atoms = -784.37880 / 48 = -16.34122 eV
polymorph S51, state S51, 48 atoms: 1 F= -.78437832E+03 E0= -.78432653E+03  d E =-.103583E+00
    E0 / atoms = -784.32653 / 48 = -16.34014 eV
polymorph S175, state S175, 36 atoms: 1 F= -.58766731E+03 E0= -.58762775E+03  d E =-.791282E-01
    E0 / atoms = -587.62775 / 36 = -16.32299 eV
polymorph F1, state F1-SQS, 48 atoms: 1 F= -.77530625E+03 E0= -.77527165E+03  d E =-.691944E-01
    E0 / atoms = -775.27165 / 48 = -16.15149 eV
The same for the competing phases that are in no reaction up to 1200 K:
As3Sr5, 16 atoms: 1 F= -.30178459E+03 E0= -.30177254E+03  d E =-.240987E-01
    E0 / atoms = -301.77254 / 16 = -18.86078 eV

VASP's OSZICAR for state F1-1:
       N       E                     dE             d eps       ncg     rms          rms(c)
DAV:   1    -0.788268210501E+03   -0.78827E+03   -0.34648E+01  8112   0.108E+01    0.522E+01
DAV:   2    -0.793238230704E+03   -0.49700E+01   -0.12032E+02 10140   0.978E+00    0.342E+01
DAV:   3    -0.789457939000E+03    0.37803E+01   -0.74352E+01 10932   0.134E+01    0.219E+01
DAV:   4    -0.785389452271E+03    0.40685E+01   -0.18758E+01  9684   0.441E+00    0.136E+01
DAV:   5    -0.785272937242E+03    0.11652E+00   -0.21331E+00  9972   0.196E+00    0.146E+01
DAV:   6    -0.785273268082E+03   -0.33084E-03   -0.14579E-01 12516   0.757E-01    0.143E+01
DAV:   7    -0.785274312295E+03   -0.10442E-02   -0.79869E-02 11556   0.317E-01    0.182E+01
DAV:   8    -0.785240336956E+03    0.33975E-01   -0.30268E-01  9372   0.110E+00    0.105E+01
DAV:   9    -0.785211614572E+03    0.28722E-01   -0.41696E-02  8952   0.448E-01    0.596E+00
DAV:  10    -0.785183474145E+03    0.28140E-01   -0.42294E-02 10596   0.303E-01    0.377E+00
DAV:  11    -0.785170814079E+03    0.12660E-01   -0.24503E-02 10776   0.196E-01    0.194E+00
DAV:  12    -0.785168142878E+03    0.26712E-02   -0.69704E-03 10680   0.109E-01    0.656E-01
DAV:  13    -0.785167758633E+03    0.38425E-03   -0.25992E-03  9564   0.914E-02    0.179E-01
DAV:  14    -0.785167819879E+03   -0.61246E-04   -0.42920E-04  7608   0.463E-02    0.935E-02
DAV:  15    -0.785167847206E+03   -0.27327E-04   -0.13004E-04  7140   0.235E-02    0.909E-02
DAV:  16    -0.785167852327E+03   -0.51207E-05   -0.14519E-05  5004   0.158E-02
   1 F= -.78516785E+03 E0= -.78513746E+03  d E =-.607811E-01

VASP's OUTCAR for state F1-1, positions and forces, with the atoms in the order N N N N N N N N As As As As As As As As Rb Rb Rb Rb Rb Rb Rb Rb Rb Rb Rb Rb Rb Rb Rb Rb Sr Sr Sr Sr Sr Sr Sr Sr Sr Sr Sr Sr Sr Sr Sr Sr:
 POSITION                                       TOTAL-FORCE (eV/Angst)
 -----------------------------------------------------------------------------------
      3.14210      4.66396     15.27906         0.023053     -0.025483      0.007448
      6.89667     12.44339      1.19409        -0.023053      0.025483     -0.007448
      2.58583      0.37657      0.94766         0.007942     -0.002004      0.006785
      7.45294     16.73077     15.52548        -0.007942      0.002004     -0.006785
      3.18471     12.28485     15.29320         0.015959     -0.037275      0.012319
      6.85406      4.82250      1.17995        -0.015959      0.037275     -0.012319
      6.57252     15.87619     15.50564        -0.023030      0.009955      0.017779
      3.46626      1.23115      0.96751         0.023030     -0.009955     -0.017779
      6.94140      4.77587     13.31042        -0.017492      0.020118      0.005192
      3.09737     12.33148      3.16273         0.017492     -0.020118     -0.005192
      3.02495      8.45641     13.37294         0.019573      0.014479      0.035643
      7.01382      8.65094      3.10021        -0.019573     -0.014479     -0.035643
      7.02752     12.43939     13.33308         0.004909     -0.013790      0.034019
      3.01125      4.66796      3.14007        -0.004909      0.013790     -0.034019
      3.18262     16.14639     13.22784         0.026224     -0.005712      0.007276
      6.85615      0.96095      3.24531        -0.026224      0.005712     -0.007276
      3.19360     12.59295      6.54814         0.000944     -0.008604      0.001980
      2.92945      4.82608     12.11401         0.000742     -0.005342     -0.006832
      6.83909      8.42597      6.50096        -0.004965     -0.004951      0.022079
      7.15910      8.27244     12.12240        -0.001602     -0.006888     -0.008450
      2.87967      8.83491      4.35075         0.001602      0.006888      0.008450
      3.19968      8.68137      9.97218         0.004965      0.004951     -0.022079
      7.10933     12.28127      4.35914        -0.000742      0.005342      0.006832
      6.84518      4.51439      9.92501        -0.000944      0.008604     -0.001980
      3.21070      4.83857      6.52234        -0.000950      0.006218      0.010397
      2.87595     12.71697     12.07676         0.005017     -0.010180     -0.001463
      6.74597      0.74379      6.61229        -0.005401     -0.006065      0.015458
      7.16985     16.05654     12.32543         0.005414      0.015779      0.003868
      2.86893      1.05081      4.14772        -0.005414     -0.015779     -0.003868
      3.29280     16.36356      9.86085         0.005401      0.006065     -0.015458
      7.16282      4.39037      4.39639        -0.005017      0.010180      0.001463
      6.82807     12.26878      9.95081         0.000950     -0.006218     -0.010397
      4.83524      6.38624     14.84923        -0.002068     -0.018277      0.002918
      1.09244     14.14129      1.62643        -0.000303     -0.000210      0.027359
      8.94633      2.96606     14.84672         0.000303      0.000210     -0.027359
      5.20353     10.72111      1.62391         0.002068      0.018277     -0.002918
      4.87306      2.81833     14.87303        -0.001318      0.020053      0.002225
      1.04175     10.65664      1.26646        -0.007929      0.008300     -0.006406
      8.99702      6.45071     15.20668         0.007929     -0.008300      0.006406
      5.16571     14.28902      1.60012         0.001318     -0.020053     -0.002225
      4.89164     14.15119     14.84128        -0.016883      0.011171     -0.008961
      0.98809      6.42348      1.63077        -0.014483     -0.015462      0.007843
      9.05068     10.68387     14.84238         0.014483      0.015462     -0.007843
      5.14713      2.95615      1.63187         0.016883     -0.011171      0.008961
      4.90641     10.59627     14.70484        -0.024118      0.018107     -0.024439
      1.10033      2.80334      1.26001        -0.005691      0.020960      0.029674
      8.93844     14.30401     15.21313         0.005691     -0.020960     -0.029674
      5.13236      6.51108      1.76830         0.024118     -0.018107      0.024439
 -----------------------------------------------------------------------------------
    total drift:                                0.000000      0.000000      0.000000
